# The study of a defect in HSE06 for F1-1: Na2Li3In2Cu3Ag2Sn4S2O12

Its self-consistent runs, the preliminary ones and those for corrections included. Energies and band edges depend on the cutoff and k-points, and different programs and functionals share no zero. A gap that is reported also takes in k-points off these meshes
| Program | Functional | Cutoff (eV) | Cell | Å³/atom | k-points | Energy (eV) | Band edges on its mesh (eV) | Pressure (GPa) | Largest force (eV/Å) |
| --- | --- | --- | --- | --- | --- | --- | --- | --- | --- |
| Our DFT code | r2scan+rvv10 | 500 | Na2Li3Ag2Cu3In2Sn4O12S2 | 14.093 | 16 | −82693.79760 | 9.1447 9.9539 | −0.175 | 0.0689 |
| Our DFT code | r2scan+rvv10 | 500 | Na2Li3Ag2Cu3In2Sn4O12S2 | 14.077 | 26 | −82693.80006 | 9.1704 9.8615 | 0.001 | 0.0027 |
| Our DFT code | r2scan+rvv10 | 500 | Na2Li3Ag2Cu3In2Sn4O12S2 | 14.077 | 52 | −82693.79966 | 9.1705 9.8615 | 0.001 | 0.0032 |
| Our DFT code | r2scan+rvv10 | 500 | Na2Li3Ag2Cu3In2Sn4O12S2 | 14.077 | 50 | −82693.80015 | 9.1703 9.9007 | 0.001 | 0.0027 |
| Our DFT code | r2scan (the frozen core as stored) | 500 | Na2Li3Ag2Cu3In2Sn4O12S2 | 14.077 | 16 | −82717.36421 | 9.2080 10.0086 | 1.148 | 0.0309 |
| Our DFT code | r2scan (the frozen core as stored) | 500 | Na2Li3Ag2Cu3In2Sn4O12S2 | 14.077 | 50 | −82717.36318 | 9.2081 9.9468 | 1.148 | 0.0310 |
| Our DFT code | r2scan (the frozen core as stored) | 500 | Na2Li3Ag2Cu3In2Sn4O12S2 | 14.077 | 50 | −82717.36318 | 9.2081 9.9468 |  |  |
| Our DFT code | hse06 (the frozen core as stored) | 500 | Na2Li3Ag2Cu3In2Sn4O12S2 | 14.077 | 12 | −82583.73614 | 8.9211 10.0580 |  |  |
| Our DFT code | hse06 (U for its start only, the frozen core as stored) | 500 | Na2Li3Ag2Cu3In2Sn4O12S2 | 14.077 | 12 | −82583.73614 | 8.9211 10.0580 |  |  |
| Our DFT code | r2scan (the frozen core as stored) | 500 | Na2Li3Ag2Cu3In2Sn4O12S2 | 14.077 | 26 | −82717.36310 | 9.2081 9.9063 | 1.148 | 0.0310 |
| VASP | r2scan | 420 | Na2Li3Ag2Cu3In2Sn4O12S2 | 14.077 | 26 | −363.06426 |  | 0.072 | 0.1101 |
| VASP | r2scan+rvv10 | 420 | Na2Li3Ag2Cu3In2Sn4O12S2 | 14.077 | 26 | −356.23466 |  | −0.967 | 0.1008 |
| Our DFT code | r2scan | 500 | Na2Li3Ag2Cu3In2Sn4O12S2 | 14.077 | 16 | −82717.41381 | 9.2081 10.0096 | 1.135 | 0.0289 |
| Our DFT code | r2scan | 500 | Na2Li3Ag2Cu3In2Sn4O12S2 | 14.077 | 50 | −82717.41279 | 9.2082 9.9479 | 1.135 | 0.0284 |
| Our DFT code | r2scan | 500 | Na2Li3Ag2Cu3In2Sn4O12S2 | 14.077 | 28 | −82717.41275 | 9.2082 9.9479 |  |  |
| Our DFT code | r2scan | 500 | Na2Li3Ag2Cu3In2Sn4O12S2 | 14.077 | 50 | −82717.41279 | 9.2082 9.9479 |  |  |

Its other runs
| Program | Run | Functional | Cutoff or basis | Atoms | k-mesh | Charge | Energy (eV) | Levels round the gap (eV) |
| --- | --- | --- | --- | --- | --- | --- | --- | --- |
| VASP | supercell | pbesol | 300 eV | 60 | one point |  | −321.61738 | 4.586 4.676 5.741 6.058 |
| VASP | supercell | pbesol | 300 eV | 61 | one point | +1 | −329.45836 | 4.676 4.788 5.857 6.202 |
| VASP | supercell | pbesol | 300 eV | 61 | one point | +1 | −329.45923 | 4.681 4.791 5.860 6.206 |
| VASP | supercell | pbesol | 300 eV | 61 | one point | -1 | −318.11485 | 4.733 5.346 5.942 6.096 |
| VASP | supercell | pbesol | 300 eV | 61 | one point | -1 | −317.37682 | 4.722 5.458 5.869 5.981 |
| VASP | supercell | pbesol | 300 eV | 61 | one point |  | −323.66991 | 4.751 5.715 6.077 6.132; 4.654 4.770 5.801 6.138 |
| VASP | supercell | pbesol | 300 eV | 61 | one point |  | −323.67293 | 4.748 5.628 6.040 6.138; 4.643 4.767 5.755 6.098 |
| VASP | supercell | r2scan+rvv10 | 420 eV | 60 | one point |  | −712.36691 | 5.272 5.453 6.812 7.065 |
| VASP | supercell | r2scan+rvv10 | 420 eV | 61 | one point | +1 | −723.01349 | 5.356 5.559 6.922 7.186 |
| VASP | supercell | r2scan+rvv10 | 420 eV | 61 | one point | -1 | −709.81889 | 5.490 6.097 6.879 7.108 |
| VASP | supercell | r2scan+rvv10 | 420 eV | 61 | one point |  | −716.23031 | 5.502 6.488 6.983 7.150; 5.313 5.526 6.785 7.064 |
| VASP | supercell distorted for a carrier | pbesol | 300 eV | 61 | one point | +1 | −329.15971 | 4.680 4.799 5.589 6.058 |
| VASP | supercell distorted for a carrier | pbesol | 300 eV | 61 | one point | +1 | −328.75283 | 4.561 4.725 5.082 5.976 |
| VASP | supercell distorted for a carrier | pbesol | 300 eV | 61 | one point | +1 | −328.79078 | 4.582 4.707 5.137 5.987 |
| VASP | supercell | pbesol | 300 eV | 60 | one point |  | −321.61662 | 4.586 4.675 5.737 6.055 |
| VASP | supercell | hse06 | 420 eV | 61 | one point | +1 | −373.99182 | 4.885 5.206 7.122 7.416 |
| VASP | supercell | hse06 | 420 eV | 60 | one point |  | −365.61209 | 4.811 5.101 7.018 7.288 |
| VASP | supercell | hse06 | 420 eV | 61 | one point |  | −367.12357 | 5.134 6.279 7.157 7.366; 4.835 5.169 6.981 7.283 |
| VASP | supercell | hse06 | 420 eV | 61 | one point | -1 | −360.72301 | 5.111 5.816 7.056 7.320 |
